# More states and competing phases in DFT: Ba12Mg7Be2As6Cl24

DFT here is VASP in r²SCAN+rVV10.

S2, as DFT relaxed it:
P1; a 7.139, b 11.745, c 17.303, α 89.5, β 86.7, γ 89.6
Ba 0.635 0.125 0.922
Ba 0.593 0.921 0.185
Ba 0.648 0.732 0.768
Ba 0.044 0.076 0.371
Ba 0.613 0.535 0.050
Ba 0.107 0.232 0.110
Ba 0.582 0.328 0.309
Ba 0.172 0.032 0.726
Ba 0.124 0.824 0.984
Ba 0.140 0.438 0.849
Ba 0.080 0.616 0.262
Ba 0.704 0.304 0.668
Mg 0.245 0.744 0.586
Mg 0.921 0.768 0.469
Mg 0.419 0.893 0.452
Mg 0.727 0.974 0.557
Mg 0.971 0.401 0.478
Mg 0.509 0.604 0.451
Mg 0.302 0.455 0.579
Be 0.279 0.093 0.525
Be 0.434 0.257 0.505
As 0.096 0.941 0.538
As 0.143 0.596 0.481
As 0.611 0.404 0.496
As 0.552 0.099 0.453
As 0.603 0.764 0.547
As 0.148 0.251 0.570
Cl 0.851 0.842 0.339
Cl 0.898 0.519 0.716
Cl 0.346 0.726 0.125
Cl 0.878 0.635 0.914
Cl 0.868 0.334 0.982
Cl 0.337 0.132 0.243
Cl 0.409 0.505 0.702
Cl 0.321 0.849 0.326
Cl 0.852 0.430 0.176
Cl 0.655 0.027 0.686
Cl 0.377 0.334 0.983
Cl 0.401 0.929 0.858
Cl 0.890 0.924 0.850
Cl 0.341 0.431 0.181
Cl 0.198 0.765 0.721
Cl 0.818 0.130 0.235
Cl 0.046 0.345 0.346
Cl 0.364 0.024 0.053
Cl 0.870 0.022 0.051
Cl 0.391 0.631 0.909
Cl 0.928 0.221 0.800
Cl 0.858 0.727 0.126
Cl 0.405 0.233 0.792
Cl 0.610 0.596 0.316
Ba has 7 to 9 As/Cl at 2.98–3.89 Å; Mg has 4 As/Cl at 2.35–2.73 Å; Be has 3 As at 2.16–2.27 Å.

The relaxation of S2 on the coarser k-mesh, printed by the script:
step   energy/eV  volume/Å³  force/(eV/Å)  pressure/GPa  cycles
   1  -702.69648   1427.649        0.1344         0.489      10
   2  -702.69503   1456.388        0.1365        -0.151      11
   3  -702.74934   1441.897        0.0786         0.031      11
   4  -702.76489   1444.774        0.0844        -0.001      13
   5  -702.77279   1447.268        0.1763        -0.002      13
   6  -702.78543   1450.479        0.1175        -0.011      13
   7  -702.79519   1448.998        0.1103         0.027      11
   8  -702.80358   1449.171        0.0464         0.055      11
   9  -702.80568   1448.867         0.041          0.04      11
  10  -702.80611    1448.58        0.0113         0.091      12
  11  -703.03469    1448.58        0.1278         0.041      10
  12  -702.98168   1477.739         0.124        -0.531      10
  13  -703.05206   1448.726         0.071         0.031      11
  14  -703.05341   1448.451          0.01         0.054      12

VASP's OSZICAR for S2, on the final 3×2×2 k-mesh:
       N       E                     dE             d eps       ncg     rms          rms(c)
DAV:   1    -0.703057414223E+03   -0.70306E+03   -0.12757E+01  4590   0.102E+01    0.395E+00
DAV:   2    -0.703078377921E+03   -0.20964E-01   -0.88859E-01  6390   0.370E+00    0.301E+00
DAV:   3    -0.703052395033E+03    0.25983E-01   -0.19907E-01  5685   0.116E+00    0.409E-01
DAV:   4    -0.703053280928E+03   -0.88590E-03   -0.44219E-02  5580   0.726E-01    0.322E-01
DAV:   5    -0.703053486175E+03   -0.20525E-03   -0.52890E-03  6795   0.258E-01    0.231E-01
DAV:   6    -0.703053407261E+03    0.78914E-04   -0.64904E-04  5550   0.716E-02    0.108E-01
DAV:   7    -0.703053429454E+03   -0.22193E-04   -0.30643E-04  5640   0.523E-02    0.385E-02
DAV:   8    -0.703053417548E+03    0.11907E-04   -0.68161E-05  4680   0.284E-02
   1 F= -.70305342E+03 E0= -.70305342E+03  d E =-.296935E-25

S5, as DFT relaxed it:
P1; a 7.122, b 11.761, c 17.560, α 82.3, β 84.2, γ 88.9
Ba 0.645 0.186 0.926
Ba 0.582 0.933 0.186
Ba 0.679 0.844 0.777
Ba 0.080 0.059 0.377
Ba 0.604 0.571 0.045
Ba 0.101 0.257 0.110
Ba 0.574 0.314 0.304
Ba 0.222 0.142 0.721
Ba 0.129 0.871 0.984
Ba 0.152 0.502 0.841
Ba 0.044 0.615 0.259
Ba 0.758 0.377 0.651
Mg 0.313 0.897 0.562
Mg 0.182 0.734 0.457
Mg 0.813 0.682 0.575
Mg 0.671 0.859 0.450
Mg 0.777 0.080 0.548
Mg 0.623 0.566 0.442
Mg 0.244 0.433 0.532
Be 0.910 0.362 0.461
Be 0.373 0.205 0.498
As 0.961 0.880 0.535
As 0.976 0.554 0.469
As 0.572 0.348 0.491
As 0.506 0.054 0.458
As 0.469 0.697 0.535
As 0.067 0.224 0.539
Cl 0.813 0.840 0.322
Cl 0.788 0.613 0.714
Cl 0.845 0.748 0.118
Cl 0.875 0.385 0.978
Cl 0.893 0.695 0.907
Cl 0.337 0.750 0.122
Cl 0.292 0.884 0.700
Cl 0.280 0.825 0.326
Cl 0.837 0.443 0.169
Cl 0.832 0.127 0.241
Cl 0.374 0.385 0.979
Cl 0.416 0.007 0.861
Cl 0.926 0.002 0.847
Cl 0.326 0.443 0.180
Cl 0.668 0.100 0.680
Cl 0.345 0.140 0.236
Cl 0.999 0.339 0.347
Cl 0.197 0.456 0.663
Cl 0.359 0.057 0.053
Cl 0.397 0.692 0.899
Cl 0.939 0.294 0.801
Cl 0.868 0.058 0.052
Cl 0.454 0.317 0.791
Cl 0.584 0.582 0.308
Ba has 7 to 9 As/Cl at 3.01–3.80 Å; Mg has 4 As/Cl at 2.36–2.76 Å; Be has 3 or 4 As/Cl at 2.10–2.41 Å.

The relaxation of S5 on the coarser k-mesh, printed by the script:
step   energy/eV  volume/Å³  force/(eV/Å)  pressure/GPa  cycles
   1  -702.16551   1442.698        0.1755         0.461      12
   2  -702.14403   1471.739         0.175        -0.135      10
   3  -702.21056   1452.443        0.0584         0.029      11
   4  -702.21556   1452.939        0.0511         0.048      11
   5  -702.22436   1453.108        0.0885        -0.008      13
   6   -702.2325   1452.307        0.1699         0.006      11
   7  -702.24327   1453.168        0.2562        -0.027      12
   8  -702.25972    1453.41        0.0818        -0.033      13
   9  -702.26961   1451.982        0.0736         0.005      13
  10  -702.27167   1450.258        0.0384         0.036      11
  11  -702.58011   1450.258        0.1943        -0.007      12
  12  -702.52632   1479.452         0.192        -0.581      10
  13  -702.59818   1450.069        0.0211          0.05      10

VASP's OSZICAR for S5, on the final 4×2×2 k-mesh:
       N       E                     dE             d eps       ncg     rms          rms(c)
DAV:   1    -0.702604780847E+03   -0.70260E+03   -0.12878E+01  6870   0.102E+01    0.397E+00
DAV:   2    -0.702628815960E+03   -0.24035E-01   -0.93417E-01  9540   0.365E+00    0.300E+00
DAV:   3    -0.702595493558E+03    0.33322E-01   -0.16970E-01  8505   0.118E+00    0.556E-01
DAV:   4    -0.702598682800E+03   -0.31892E-02   -0.49355E-02  8325   0.670E-01    0.342E-01
DAV:   5    -0.702598533020E+03    0.14978E-03   -0.45872E-03  9690   0.273E-01    0.263E-01
DAV:   6    -0.702598141642E+03    0.39138E-03   -0.10104E-03  8670   0.815E-02    0.116E-01
DAV:   7    -0.702598102184E+03    0.39458E-04   -0.80791E-04  8640   0.733E-02    0.606E-02
DAV:   8    -0.702598083386E+03    0.18798E-04   -0.14996E-04  8565   0.350E-02    0.479E-02
DAV:   9    -0.702598069850E+03    0.13536E-04   -0.61976E-05  7080   0.211E-02
   1 F= -.70259807E+03 E0= -.70259807E+03  d E =-.176409E-16

S9, as DFT relaxed it:
P1; a 7.106, b 11.763, c 17.587, α 82.4, β 84.0, γ 88.6
Ba 0.685 0.180 0.935
Ba 0.621 0.928 0.194
Ba 0.714 0.840 0.783
Ba 0.116 0.057 0.384
Ba 0.643 0.567 0.052
Ba 0.141 0.252 0.117
Ba 0.612 0.312 0.310
Ba 0.245 0.138 0.729
Ba 0.168 0.866 0.991
Ba 0.186 0.497 0.849
Ba 0.082 0.612 0.266
Ba 0.749 0.378 0.659
Mg 0.347 0.896 0.570
Mg 0.218 0.732 0.464
Mg 0.852 0.680 0.582
Mg 0.707 0.857 0.457
Mg 0.810 0.078 0.556
Mg 0.657 0.564 0.449
Mg 0.274 0.428 0.540
Be 0.943 0.359 0.469
Be 0.404 0.204 0.505
As 0.996 0.878 0.542
As 0.012 0.551 0.477
As 0.605 0.346 0.495
As 0.539 0.052 0.466
As 0.507 0.696 0.543
As 0.097 0.223 0.548
Cl 0.851 0.838 0.330
Cl 0.413 0.382 0.988
Cl 0.883 0.743 0.125
Cl 0.915 0.378 0.985
Cl 0.929 0.692 0.914
Cl 0.375 0.746 0.129
Cl 0.870 0.123 0.248
Cl 0.317 0.822 0.334
Cl 0.876 0.440 0.175
Cl 0.694 0.099 0.687
Cl 0.473 0.303 0.807
Cl 0.451 0.001 0.869
Cl 0.960 0.999 0.855
Cl 0.365 0.440 0.187
Cl 0.324 0.880 0.708
Cl 0.382 0.135 0.244
Cl 0.037 0.336 0.354
Cl 0.840 0.608 0.720
Cl 0.399 0.052 0.060
Cl 0.435 0.686 0.904
Cl 0.960 0.299 0.801
Cl 0.908 0.053 0.060
Cl 0.279 0.451 0.671
Cl 0.623 0.580 0.315
Ba has 7 to 9 As/Cl at 3.01–3.83 Å; Mg has 4 As/Cl at 2.36–2.73 Å; Be has 3 or 4 As/Cl at 2.11–2.41 Å.

The relaxation of S9 on the coarser k-mesh, printed by the script:
step   energy/eV  volume/Å³  force/(eV/Å)  pressure/GPa  cycles
   1  -702.22257   1438.269        0.1667         0.462      12
   2  -702.20715   1467.223        0.1668         -0.15      10
   3  -702.26843   1449.357        0.0497         0.033      10
   4   -702.2706   1450.225        0.0258          0.03      13
   5  -702.57106   1450.225        0.1737        -0.012      12
   6  -702.51364   1479.418        0.1711        -0.587      10
   7  -702.58628   1449.304        0.0126         0.051      10

VASP's OSZICAR for S9, on the final 4×2×2 k-mesh:
       N       E                     dE             d eps       ncg     rms          rms(c)
DAV:   1    -0.702592717253E+03   -0.70259E+03   -0.12871E+01  6885   0.102E+01    0.397E+00
DAV:   2    -0.702617140510E+03   -0.24423E-01   -0.93736E-01  9540   0.362E+00    0.301E+00
DAV:   3    -0.702583573200E+03    0.33567E-01   -0.16714E-01  8340   0.118E+00    0.564E-01
DAV:   4    -0.702586864595E+03   -0.32914E-02   -0.51276E-02  8595   0.675E-01    0.347E-01
DAV:   5    -0.702586661098E+03    0.20350E-03   -0.42855E-03  9975   0.257E-01    0.269E-01
DAV:   6    -0.702586236528E+03    0.42457E-03   -0.10390E-03  8145   0.809E-02    0.120E-01
DAV:   7    -0.702586186266E+03    0.50262E-04   -0.78337E-04  8415   0.724E-02    0.607E-02
DAV:   8    -0.702586167443E+03    0.18823E-04   -0.15749E-04  8580   0.377E-02    0.486E-02
DAV:   9    -0.702586153376E+03    0.14067E-04   -0.67577E-05  7080   0.226E-02
   1 F= -.70258615E+03 E0= -.70258615E+03  d E =-.124021E-26

S14, as DFT relaxed it:
P1; a 7.109, b 11.756, c 17.733, α 82.4, β 84.9, γ 88.6
Ba 0.677 0.181 0.925
Ba 0.622 0.928 0.185
Ba 0.703 0.829 0.783
Ba 0.121 0.047 0.377
Ba 0.634 0.564 0.046
Ba 0.134 0.250 0.111
Ba 0.604 0.308 0.303
Ba 0.235 0.122 0.733
Ba 0.161 0.864 0.989
Ba 0.162 0.499 0.844
Ba 0.084 0.608 0.259
Ba 0.722 0.408 0.657
Mg 0.358 0.894 0.564
Mg 0.245 0.726 0.461
Mg 0.708 0.862 0.443
Mg 0.820 0.059 0.557
Mg 0.935 0.343 0.464
Mg 0.655 0.560 0.442
Mg 0.255 0.421 0.546
Be 0.864 0.694 0.530
Be 0.400 0.197 0.504
As 0.004 0.860 0.534
As 0.019 0.558 0.469
As 0.575 0.350 0.491
As 0.549 0.052 0.462
As 0.547 0.697 0.538
As 0.107 0.203 0.557
Cl 0.862 0.837 0.321
Cl 0.825 0.596 0.745
Cl 0.880 0.740 0.122
Cl 0.918 0.692 0.920
Cl 0.373 0.744 0.127
Cl 0.362 0.438 0.179
Cl 0.866 0.120 0.242
Cl 0.335 0.819 0.332
Cl 0.869 0.436 0.170
Cl 0.687 0.084 0.683
Cl 0.403 0.378 0.982
Cl 0.444 0.995 0.867
Cl 0.949 0.993 0.854
Cl 0.904 0.375 0.979
Cl 0.317 0.870 0.701
Cl 0.378 0.130 0.238
Cl 0.059 0.324 0.338
Cl 0.272 0.482 0.666
Cl 0.396 0.053 0.054
Cl 0.419 0.684 0.904
Cl 0.951 0.296 0.790
Cl 0.901 0.054 0.054
Cl 0.457 0.303 0.797
Cl 0.626 0.577 0.309
Ba has 5 to 9 As/Cl at 3.00–3.84 Å; Mg has 4 As/Cl at 2.35–2.77 Å; Be has 3 As at 2.17–2.26 Å.

The relaxation of S14 on the coarser k-mesh, printed by the script:
step   energy/eV  volume/Å³  force/(eV/Å)  pressure/GPa  cycles
   1  -702.11062   1450.928         0.166         0.455      11
   2  -702.09968   1480.135         0.159        -0.143      10
   3  -702.15189   1463.369         0.042         0.026      11
   4  -702.15364   1463.768         0.018         0.042      11
   5  -702.42088   1463.768        0.1604         0.007      10
   6  -702.36184   1493.232         0.163        -0.563      10
   7  -702.43736   1462.809        0.0221         0.037      10

VASP's OSZICAR for S14, on the final 4×2×2 k-mesh:
       N       E                     dE             d eps       ncg     rms          rms(c)
DAV:   1    -0.702442934322E+03   -0.70244E+03   -0.12744E+01  6840   0.101E+01    0.397E+00
DAV:   2    -0.702463641698E+03   -0.20707E-01   -0.87135E-01  9645   0.367E+00    0.300E+00
DAV:   3    -0.702436272310E+03    0.27369E-01   -0.18951E-01  8505   0.112E+00    0.424E-01
DAV:   4    -0.702437411736E+03   -0.11394E-02   -0.41607E-02  8250   0.703E-01    0.322E-01
DAV:   5    -0.702437507025E+03   -0.95289E-04   -0.46981E-03 10005   0.250E-01    0.235E-01
DAV:   6    -0.702437380845E+03    0.12618E-03   -0.67530E-04  8340   0.655E-02    0.110E-01
DAV:   7    -0.702437382725E+03   -0.18804E-05   -0.34904E-04  8535   0.545E-02    0.424E-02
DAV:   8    -0.702437368940E+03    0.13785E-04   -0.93891E-05  7470   0.273E-02
   1 F= -.70243737E+03 E0= -.70243737E+03  d E =-.880767E-21

S82, as DFT relaxed it:
P1; a 9.027, b 9.173, c 18.739, α 86.8, β 86.8, γ 61.2
Ba 0.158 0.240 0.189
Ba 0.604 0.190 0.808
Ba 0.099 0.682 0.809
Ba 0.665 0.735 0.189
Ba 0.876 0.448 0.693
Ba 0.656 0.224 0.312
Ba 0.886 0.959 0.562
Ba 0.373 0.952 0.694
Ba 0.384 0.459 0.559
Ba 0.394 0.969 0.440
Ba 0.895 0.474 0.437
Ba 0.159 0.741 0.305
Mg 0.349 0.917 0.032
Mg 0.817 0.045 0.063
Mg 0.433 0.432 0.075
Mg 0.226 0.277 0.970
Mg 0.054 0.106 0.903
Mg 0.595 0.674 0.891
Mg 0.872 0.660 0.985
Be 0.838 0.388 0.983
Be 0.579 0.012 0.962
As 0.397 0.001 0.884
As 0.600 0.597 0.029
As 0.025 0.164 0.040
As 0.932 0.452 0.879
As 0.487 0.120 0.068
As 0.849 0.933 0.932
Cl 0.505 0.080 0.567
Cl 0.708 0.277 0.466
Cl 0.292 0.360 0.411
Cl 0.545 0.627 0.343
Cl 0.466 0.035 0.283
Cl 0.790 0.867 0.410
Cl 0.193 0.759 0.658
Cl 0.688 0.267 0.658
Cl 0.090 0.163 0.567
Cl 0.588 0.665 0.565
Cl 0.012 0.078 0.776
Cl 0.264 0.339 0.718
Cl 0.370 0.443 0.204
Cl 0.867 0.938 0.191
Cl 0.051 0.119 0.342
Cl 0.780 0.365 0.193
Cl 0.290 0.858 0.167
Cl 0.971 0.549 0.284
Cl 0.761 0.838 0.720
Cl 0.083 0.560 0.076
Cl 0.512 0.594 0.782
Cl 0.201 0.776 0.464
Cl 0.002 0.581 0.566
Cl 0.352 0.451 0.922
Ba has 8 or 9 As/Cl at 2.96–3.77 Å; Mg has 4 or 5 As/Cl at 2.42–2.98 Å; Be has 3 As at 2.20–2.30 Å.

The relaxation of S82 on the coarser k-mesh, printed by the script:
step   energy/eV  volume/Å³  force/(eV/Å)  pressure/GPa  cycles
   1  -702.41866   1345.414        0.0944         0.518       8
   2  -702.41031   1372.501        0.0946        -0.264      10
   3  -702.44976   1357.233         0.023         0.047      14

VASP's OSZICAR for S82, on the final 3×3×2 k-mesh:
       N       E                     dE             d eps       ncg     rms          rms(c)
DAV:   1    -0.702469339509E+03   -0.70247E+03   -0.12804E+01  5955   0.102E+01    0.391E+00
DAV:   2    -0.702493984555E+03   -0.24645E-01   -0.88046E-01  8175   0.364E+00    0.305E+00
DAV:   3    -0.702465646871E+03    0.28338E-01   -0.18766E-01  7725   0.114E+00    0.547E-01
DAV:   4    -0.702468132262E+03   -0.24854E-02   -0.44235E-02  7260   0.715E-01    0.327E-01
DAV:   5    -0.702468333143E+03   -0.20088E-03   -0.48120E-03  8700   0.243E-01    0.228E-01
DAV:   6    -0.702468245631E+03    0.87513E-04   -0.11203E-03  7005   0.854E-02    0.668E-02
DAV:   7    -0.702468289638E+03   -0.44007E-04   -0.23837E-04  6615   0.463E-02    0.403E-02
DAV:   8    -0.702468284666E+03    0.49712E-05   -0.20701E-05  4500   0.229E-02
   1 F= -.70246828E+03 E0= -.70246828E+03  d E =-.166727E-13

S78, as DFT relaxed it:
P1; a 8.995, b 9.149, c 18.904, α 86.7, β 87.0, γ 61.4
Ba 0.579 0.818 0.187
Ba 0.514 0.269 0.810
Ba 0.007 0.756 0.808
Ba 0.066 0.320 0.183
Ba 0.788 0.524 0.691
Ba 0.065 0.816 0.304
Ba 0.297 0.543 0.559
Ba 0.285 0.029 0.692
Ba 0.800 0.040 0.560
Ba 0.060 0.298 0.436
Ba 0.558 0.801 0.438
Ba 0.563 0.311 0.316
Mg 0.262 0.989 0.031
Mg 0.754 0.084 0.061
Mg 0.450 0.462 0.100
Mg 0.146 0.346 0.967
Mg 0.966 0.179 0.902
Mg 0.504 0.746 0.889
Mg 0.778 0.734 0.985
Be 0.748 0.463 0.980
Be 0.496 0.086 0.963
As 0.312 0.074 0.885
As 0.510 0.675 0.024
As 0.936 0.238 0.038
As 0.842 0.525 0.877
As 0.408 0.195 0.069
As 0.764 0.003 0.929
Cl 0.904 0.649 0.541
Cl 0.162 0.909 0.465
Cl 0.755 0.986 0.407
Cl 0.947 0.187 0.314
Cl 0.862 0.611 0.310
Cl 0.237 0.503 0.406
Cl 0.092 0.830 0.657
Cl 0.591 0.333 0.657
Cl 0.492 0.737 0.594
Cl 0.994 0.236 0.593
Cl 0.925 0.149 0.776
Cl 0.177 0.414 0.712
Cl 0.768 0.022 0.195
Cl 0.267 0.511 0.206
Cl 0.441 0.693 0.316
Cl 0.205 0.936 0.162
Cl 0.672 0.441 0.182
Cl 0.366 0.107 0.315
Cl 0.671 0.916 0.715
Cl 0.930 0.672 0.091
Cl 0.418 0.671 0.781
Cl 0.662 0.406 0.465
Cl 0.407 0.151 0.537
Cl 0.256 0.527 0.919
Ba has 8 or 9 As/Cl at 2.98–3.73 Å; Mg has 4 or 5 As/Cl at 2.38–2.99 Å; Be has 3 As at 2.21–2.32 Å.

The relaxation of S78 on the coarser k-mesh, printed by the script:
step   energy/eV  volume/Å³  force/(eV/Å)  pressure/GPa  cycles
   1  -702.42431   1349.948         0.093         0.479       9
   2  -702.41797   1377.125        0.0939        -0.255      10
   3  -702.45089   1362.612         0.024          0.03      12

VASP's OSZICAR for S78, on the final 3×3×2 k-mesh:
       N       E                     dE             d eps       ncg     rms          rms(c)
DAV:   1    -0.702480883980E+03   -0.70248E+03   -0.12797E+01  5865   0.101E+01    0.395E+00
DAV:   2    -0.702498013939E+03   -0.17130E-01   -0.82455E-01  8130   0.368E+00    0.303E+00
DAV:   3    -0.702471356478E+03    0.26657E-01   -0.20793E-01  7515   0.117E+00    0.463E-01
DAV:   4    -0.702472710107E+03   -0.13536E-02   -0.44184E-02  6900   0.767E-01    0.315E-01
DAV:   5    -0.702472896723E+03   -0.18662E-03   -0.54203E-03  8670   0.255E-01    0.211E-01
DAV:   6    -0.702472873772E+03    0.22951E-04   -0.80073E-04  6960   0.706E-02    0.744E-02
DAV:   7    -0.702472918741E+03   -0.44969E-04   -0.22385E-04  7035   0.439E-02    0.388E-02
DAV:   8    -0.702472910033E+03    0.87077E-05   -0.19970E-05  4590   0.200E-02
   1 F= -.70247291E+03 E0= -.70247291E+03  d E =-.389446E-25

S267, as DFT relaxed it:
P1; a 8.979, b 9.041, c 18.311, α 86.6, β 86.7, γ 66.3
Ba 0.157 0.871 0.018
Ba 0.586 0.813 0.189
Ba 0.534 0.311 0.833
Ba 0.004 0.762 0.798
Ba 0.077 0.308 0.190
Ba 0.784 0.519 0.681
Ba 0.086 0.819 0.314
Ba 0.307 0.531 0.556
Ba 0.294 0.056 0.688
Ba 0.809 0.027 0.561
Ba 0.855 0.501 0.433
Ba 0.558 0.283 0.319
Mg 0.743 0.113 0.061
Mg 0.479 0.453 0.105
Mg 0.206 0.300 0.987
Mg 0.998 0.229 0.884
Mg 0.525 0.775 0.880
Mg 0.814 0.699 0.986
Mg 0.436 0.912 0.438
Be 0.742 0.460 0.972
Be 0.514 0.056 0.973
As 0.329 0.084 0.882
As 0.535 0.665 0.020
As 0.938 0.260 0.028
As 0.811 0.534 0.862
As 0.433 0.189 0.079
As 0.776 0.979 0.934
Cl 0.939 0.659 0.557
Cl 0.170 0.894 0.464
Cl 0.725 0.912 0.408
Cl 0.930 0.200 0.334
Cl 0.895 0.618 0.277
Cl 0.211 0.481 0.402
Cl 0.127 0.841 0.648
Cl 0.578 0.316 0.666
Cl 0.546 0.707 0.547
Cl 0.987 0.257 0.575
Cl 0.939 0.144 0.769
Cl 0.165 0.430 0.712
Cl 0.793 0.016 0.194
Cl 0.291 0.517 0.211
Cl 0.500 0.676 0.351
Cl 0.215 0.932 0.174
Cl 0.689 0.436 0.189
Cl 0.360 0.077 0.317
Cl 0.682 0.894 0.708
Cl 0.971 0.654 0.091
Cl 0.400 0.695 0.780
Cl 0.628 0.334 0.472
Cl 0.410 0.118 0.530
Cl 0.214 0.547 0.927
Ba has 7 to 9 As/Cl at 3.00–3.85 Å; Mg has 4 or 6 As/Cl at 2.38–2.79 Å; Be has 3 As at 2.20–2.35 Å.

The relaxation of S267 on the coarser k-mesh, printed by the script:
step   energy/eV  volume/Å³  force/(eV/Å)  pressure/GPa  cycles
   1   -702.0037   1343.763        0.0701          0.49      10
   2  -702.00214    1370.81        0.0637        -0.202      10
   3  -702.03161   1357.335        0.0126         0.026      12

VASP's OSZICAR for S267, on the final 3×3×2 k-mesh:
       N       E                     dE             d eps       ncg     rms          rms(c)
DAV:   1    -0.702046968431E+03   -0.70205E+03   -0.12782E+01  5865   0.101E+01    0.395E+00
DAV:   2    -0.702067525123E+03   -0.20557E-01   -0.85721E-01  8130   0.362E+00    0.304E+00
DAV:   3    -0.702042857287E+03    0.24668E-01   -0.22211E-01  7440   0.113E+00    0.431E-01
DAV:   4    -0.702042549101E+03    0.30819E-03   -0.43552E-02  6885   0.778E-01    0.318E-01
DAV:   5    -0.702042749693E+03   -0.20059E-03   -0.57188E-03  8385   0.250E-01    0.204E-01
DAV:   6    -0.702042790453E+03   -0.40760E-04   -0.71395E-04  7710   0.771E-02    0.900E-02
DAV:   7    -0.702042837326E+03   -0.46873E-04   -0.28679E-04  7425   0.485E-02    0.399E-02
DAV:   8    -0.702042824142E+03    0.13184E-04   -0.30917E-05  5040   0.201E-02
   1 F= -.70204282E+03 E0= -.70204282E+03  d E =-.582411E-27

BaMg2Cl6, as DFT relaxed it:
P-31m; a 6.500, b 6.500, c 6.578, α 90.0, β 90.0, γ 120.0
Ba 1a 0.000 0.000 0.000
Mg 2d 0.667 0.333 0.500
Cl 6k 0.374 0.374 0.283
Ba has 6 Cl at 3.06 Å; Mg has 6 Cl at 2.49 Å.

The relaxation of BaMg2Cl6 on the coarser k-mesh, printed by the script:
step  energy/eV  volume/Å³  force/(eV/Å)  pressure/GPa  cycles
   1  -91.84935    245.226        0.0349        -0.616       9
   2  -91.85803    240.352        0.0326         0.058       9
   3  -91.85857    240.725        0.0025         0.052      14

VASP's OSZICAR for BaMg2Cl6, on the final 4×4×4 k-mesh:
       N       E                     dE             d eps       ncg     rms          rms(c)
DAV:   1    -0.918529716468E+02   -0.91853E+02   -0.16046E+00  1360   0.765E+00    0.165E+00
DAV:   2    -0.918598761541E+02   -0.69045E-02   -0.88161E-02  1936   0.259E+00    0.126E+00
DAV:   3    -0.918586827277E+02    0.11934E-02   -0.11649E-02  1624   0.512E-01    0.173E-01
DAV:   4    -0.918586761329E+02    0.65948E-05   -0.13703E-03  1832   0.233E-01    0.953E-02
DAV:   5    -0.918586810161E+02   -0.48832E-05   -0.18649E-04  1680   0.608E-02    0.585E-02
DAV:   6    -0.918586862102E+02   -0.51941E-05   -0.32280E-05  1664   0.328E-02    0.289E-02
DAV:   7    -0.918586899596E+02   -0.37494E-05   -0.25479E-06  1224   0.111E-02    0.134E-02
DAV:   8    -0.918586869072E+02    0.30524E-05   -0.19371E-06  1144   0.937E-03    0.301E-03
DAV:   9    -0.918586871078E+02   -0.20056E-06   -0.61681E-07   976   0.883E-03
   1 F= -.91858687E+02 E0= -.91858687E+02  d E =-.141432E-27

BaMgCl4, as DFT relaxed it:
Pbcn; a 6.631, b 15.270, c 6.807, α 90.0, β 90.0, γ 90.0
Ba 4c 0.500 0.369 0.250
Mg 4c 0.000 0.604 0.250
Cl 8d 0.153 0.299 0.527
Cl 8d 0.245 0.032 0.425
Ba has 8 Cl at 3.13–3.20 Å; Mg has 4 Cl at 2.34–2.35 Å.

The relaxation of BaMgCl4 on the coarser k-mesh, printed by the script:
step   energy/eV  volume/Å³  force/(eV/Å)  pressure/GPa  cycles
   1  -278.84868    705.111        0.0423        -0.577       8
   2  -278.87838    691.096        0.0445        -0.032      10
   3  -278.88716    689.325        0.0055         0.069      12

VASP's OSZICAR for BaMgCl4, on the final 4×4×2 k-mesh:
       N       E                     dE             d eps       ncg     rms          rms(c)
DAV:   1    -0.278872157453E+03   -0.27887E+03   -0.44280E+00  4320   0.869E+00    0.260E+00
DAV:   2    -0.278898309895E+03   -0.26152E-01   -0.31435E-01  6616   0.277E+00    0.218E+00
DAV:   3    -0.278893844715E+03    0.44652E-02   -0.28123E-02  6304   0.590E-01    0.246E-01
DAV:   4    -0.278894511213E+03   -0.66650E-03   -0.54678E-03  5856   0.259E-01    0.186E-01
DAV:   5    -0.278894520079E+03   -0.88658E-05   -0.28587E-04  6208   0.724E-02    0.161E-01
DAV:   6    -0.278894584535E+03   -0.64455E-04   -0.23919E-04  6384   0.491E-02    0.122E-01
DAV:   7    -0.278894573044E+03    0.11491E-04   -0.10986E-04  5016   0.392E-02    0.176E-02
DAV:   8    -0.278894575543E+03   -0.24995E-05   -0.10734E-05  3504   0.125E-02
   1 F= -.27889458E+03 E0= -.27889458E+03  d E =-.686838E-26

MgAs4, as DFT relaxed it:
P41212; a 5.400, b 5.400, c 15.819, α 90.0, β 90.0, γ 90.0
Mg 4a 0.805 0.805 0.500
As 8b 0.398 0.478 0.875
As 8b 0.676 0.066 0.203
Mg has 6 As at 2.72–2.93 Å; As–As contacts of 2.42–2.47 Å.

The relaxation of MgAs4 on the coarser k-mesh, printed by the script:
step   energy/eV  volume/Å³  force/(eV/Å)  pressure/GPa  cycles
   1  -250.94717    464.621        0.0236        -0.236       8
   2  -250.93649     455.39        0.0192         0.777       9
   3  -250.95055    461.663        0.0019        -0.033      10
   4  -250.95009    460.458        0.0022         0.154       9
   5  -250.95049    461.073        0.0004          0.13      10
   6  -250.95054    461.329        0.0005          0.06      10

VASP's OSZICAR for MgAs4, on the final 4×4×2 k-mesh:
       N       E                     dE             d eps       ncg     rms          rms(c)
DAV:   1    -0.251072592365E+03   -0.25107E+03   -0.73518E+00  3904   0.140E+01    0.190E+00
DAV:   2    -0.251039296043E+03    0.33296E-01   -0.23129E-01  4176   0.538E+00    0.112E+00
DAV:   3    -0.251029230584E+03    0.10065E-01   -0.13896E-01  4464   0.270E+00    0.278E-01
DAV:   4    -0.251028893832E+03    0.33675E-03   -0.32108E-02  4024   0.190E+00    0.168E-01
DAV:   5    -0.251028652705E+03    0.24113E-03   -0.31639E-03  5664   0.429E-01    0.615E-02
DAV:   6    -0.251028665232E+03   -0.12527E-04   -0.82997E-04  3896   0.214E-01    0.249E-02
DAV:   7    -0.251028640496E+03    0.24737E-04   -0.79010E-05  3976   0.668E-02    0.106E-02
DAV:   8    -0.251028644037E+03   -0.35410E-05   -0.27044E-05  3072   0.698E-02
   1 F= -.25102864E+03 E0= -.25102864E+03  d E =-.122584E-34
